# Thermal expansion and heat capacity: Sr3V5F26, polymorph S42

The nominal charges in Sr3V5F26 are Sr +2, V +4 and F -1.

Thermal expansion and heat capacity of polymorph S42, from harmonic phonons in the learned potential
| At 300 K | Value | Error bar | The bar covers |
| --- | --- | --- | --- |
| Volume expansion, first order (10⁻⁶/K) | 41.3 | ±8.7 | supercell, mesh and strain; the two theories |
| Volume expansion, quasi-harmonic over volume (10⁻⁶/K) | 49.8 | ±8.6 | the two theories; the fit's range |
| Grüneisen parameter, αBV/Cv | 0.61 | ±0.13 | supercell, mesh and strain; the two theories |
| Cp (J/(K mol of atoms)) | 20.66 | ±0.11 | supercell, mesh and strain; the expansion's bar |
| Vibrational entropy (J/(K mol of atoms)) | 25.31 | ±0.01 | supercell, mesh and strain |
| Static bulk modulus (GPa) | 35.4 | ±0.4 | supercell, mesh and strain |
| Bulk modulus, quasi-harmonic over volume (GPa) | 32.6 | ±0.5 | the fit's range |
| Cp (J/(g K)) | 0.694 | ±0.004 | supercell, mesh and strain; the expansion's bar |
| Debye temperature of the hot limit, from the mean square frequency (K) | 680 | not calculated | nothing |

Linear expansion of S42 at 300 K, to first order (10⁻⁶/K)
| Run | Along a | Along b | Along c | Least principal value | Middle | Greatest |
| --- | --- | --- | --- | --- | --- | --- |
| Main | −3.0 | 25.2 | −5.8 | −10.9 | −5.4 | 57.6 |
| Repeated with other settings | 4.7 | 25.0 | −4.8 | −5.8 | 0.1 | 48.6 |

Against temperature
| T (K) | Volume expansion, first order (10⁻⁶/K) | Volume expansion, quasi-harmonic over volume (10⁻⁶/K) | Cp, first order (J/(g K)) | Bulk modulus, quasi-harmonic over volume (GPa) |
| --- | --- | --- | --- | --- |
| 100 | 23.3 | 26.9 | 0.355 | 35.0 |
| 200 | 36.1 | 41.8 | 0.580 | 33.8 |
| 300 | 41.3 | 49.8 | 0.694 | 32.6 |
| 400 | 43.8 | 55.6 | 0.757 | 31.3 |

Sources of the error bar on the first-order volume expansion of S42, added in quadrature
| Source | Arithmetic | Change (10⁻⁶/K) |
| --- | --- | --- |
| supercell, mesh and strain | 42.94 − 41.28 | 1.66 |
| the two theories | 49.80 − 41.28 | 8.52 |

Limits and warnings
No bar covers anharmonicity beyond the quasi-harmonic level or the functional's error.
For these phonons DFT's structure of S42 was relaxed afresh in the learned potential, which changed it by 3.5% in volume and up to 0.86 Å in an atom's place. The phonons are those of the result, which can differ from the search's structure too.
The potential has no spins, so magnetic order, its heat capacity and its coupling to the lattice are left out.
In S42 50% of the rms force at 600 K isn't harmonic, so its values at that temperature and above are rough.
For F in S42 40% of the rms force isn't harmonic at 300 K, so that element's motion is rough from there.
No separate long-range electric term is added to the phonons, so the splitting of longitudinal from transverse optical modes is missing at Γ and rough near it.
Values above room temperature assume that the phase survives.

Wall time and hardware
The relaxation and the phonons at rest, under strain and at each volume, with their tests, in the learned potential, for S42 (34 atoms in the cell): 130 s on one H100 and 20 CPU cores, both shared with up to five other calculations.


Relaxed in the learned potential, S42 has the same structure as S33 and S4, with no atom over 0.01 Å from its counterpart. So
  these values are that one structure's, and can't tell those polymorphs apart.